# More states and competing phases in DFT: La2Cr5O18

DFT here is VASP in r²SCAN+rVV10.

S14, as DFT relaxed it:
P1; a 8.972, b 9.066, c 10.275, α 72.0, β 73.1, γ 88.0
La 0.423 0.808 0.301
La 0.801 0.430 0.285
La 0.425 0.811 0.781
La 0.818 0.413 0.805
Cr 0.208 0.438 0.506
Cr 0.079 0.818 0.132
Cr 0.408 0.168 0.432
Cr 0.818 0.074 0.147
Cr 0.678 0.676 0.037
Cr 0.171 0.401 0.973
Cr 0.072 0.817 0.633
Cr 0.426 0.145 0.943
Cr 0.826 0.084 0.637
Cr 0.669 0.673 0.548
O 0.542 0.304 0.331
O 0.674 0.965 0.719
O 0.514 0.711 0.995
O 0.374 0.061 0.343
O 0.304 0.462 0.605
O 0.951 0.673 0.737
O 0.863 0.176 0.235
O 0.802 0.817 0.948
O 0.460 0.064 0.566
O 0.181 0.769 0.500
O 0.021 0.453 0.574
O 0.796 0.220 0.503
O 0.754 0.509 0.023
O 0.232 0.249 0.493
O 0.278 0.560 0.346
O 0.189 0.862 0.215
O 0.982 0.984 0.567
O 0.639 0.654 0.213
O 0.561 0.278 0.839
O 0.680 0.947 0.250
O 0.506 0.760 0.528
O 0.369 0.057 0.850
O 0.056 0.367 0.889
O 0.957 0.674 0.236
O 0.867 0.161 0.744
O 0.817 0.790 0.466
O 0.488 0.021 0.062
O 0.184 0.774 0.996
O 0.072 0.443 0.114
O 0.759 0.187 0.020
O 0.695 0.518 0.495
O 0.269 0.234 0.030
O 0.298 0.540 0.868
O 0.180 0.859 0.719
O 0.981 0.984 0.073
O 0.646 0.623 0.725
La has 8 or 9 O at 2.43–2.72 Å; Cr has 4 O at 1.57–1.76 Å.

The relaxation of S14 on the coarser k-mesh, printed by the script:
step   energy/eV  volume/Å³  force/(eV/Å)  pressure/GPa  cycles
   1  -602.04559    771.759        0.6588        -2.132      16
   2  -602.04435    756.406        0.6605         -1.72      19
   3  -602.16552    759.306        0.0477         0.222      19
   4   -602.1693    761.474        0.0698        -0.137      23
   5  -602.17112    759.991        0.0539        -0.127      32
   6  -602.17191    758.768        0.0203        -0.051      30

VASP's OSZICAR for S14, on the final 3×3×3 k-mesh:
       N       E                     dE             d eps       ncg     rms          rms(c)
DAV:   1    -0.604633181194E+03   -0.60463E+03   -0.17595E+01 12600   0.491E+01    0.138E+01
DAV:   2    -0.607656216199E+03   -0.30230E+01   -0.17647E+01 11970   0.819E+01    0.226E+01
DAV:   3    -0.601917187428E+03    0.57390E+01   -0.53827E+00 10390   0.617E+01    0.436E+00
DAV:   4    -0.602232756979E+03   -0.31557E+00   -0.36156E+00 14260   0.190E+01    0.440E+00
DAV:   5    -0.602311921654E+03   -0.79165E-01   -0.87418E-01 14280   0.678E+00    0.476E+00
DAV:   6    -0.602386623396E+03   -0.74702E-01   -0.40398E-01 14280   0.565E+00    0.546E+00
DAV:   7    -0.602718261075E+03   -0.33164E+00   -0.62231E-01 14170   0.645E+00    0.821E+00
DAV:   8    -0.603188969605E+03   -0.47071E+00   -0.69387E-01 14200   0.629E+00    0.116E+01
DAV:   9    -0.602062812453E+03    0.11262E+01   -0.15170E+00 12255   0.143E+01    0.253E+00
DAV:  10    -0.602448290743E+03   -0.38548E+00   -0.50626E+00 14240   0.123E+01    0.754E+00
DAV:  11    -0.602241278149E+03    0.20701E+00   -0.11706E+00 14180   0.121E+01    0.418E+00
DAV:  12    -0.602196900850E+03    0.44377E-01   -0.23755E-01 14280   0.361E+00    0.406E+00
DAV:  13    -0.602202274843E+03   -0.53740E-02   -0.39348E-02 14010   0.176E+00    0.407E+00
DAV:  14    -0.602206453231E+03   -0.41784E-02   -0.10162E-02 14120   0.874E-01    0.407E+00
DAV:  15    -0.602201861915E+03    0.45913E-02   -0.49766E-03 14210   0.571E-01    0.370E+00
DAV:  16    -0.602174478330E+03    0.27384E-01   -0.46039E-02 13140   0.209E+00    0.148E+00
DAV:  17    -0.602183174346E+03   -0.86960E-02   -0.18741E-01 14250   0.315E+00    0.225E+00
DAV:  18    -0.602188675113E+03   -0.55008E-02   -0.63399E-02 14210   0.206E+00    0.237E+00
DAV:  19    -0.602181414872E+03    0.72602E-02   -0.16545E-02 14280   0.110E+00    0.158E+00
DAV:  20    -0.602174153812E+03    0.72611E-02   -0.88909E-03 13430   0.108E+00    0.736E-01
DAV:  21    -0.602173695106E+03    0.45871E-03   -0.35026E-03 14270   0.427E-01    0.650E-01
DAV:  22    -0.602173232775E+03    0.46233E-03   -0.12149E-03 13110   0.332E-01    0.534E-01
DAV:  23    -0.602172601276E+03    0.63150E-03   -0.17024E-03 12090   0.286E-01    0.323E-01
DAV:  24    -0.602172277568E+03    0.32371E-03   -0.13139E-03 13240   0.278E-01    0.160E-01
DAV:  25    -0.602172268677E+03    0.88906E-05   -0.87577E-04 12030   0.235E-01    0.134E-01
DAV:  26    -0.602172284110E+03   -0.15432E-04   -0.33235E-04 10900   0.180E-01    0.138E-01
DAV:  27    -0.602172290912E+03   -0.68022E-05   -0.56194E-05  7660   0.108E-01
   1 F= -.60217229E+03 E0= -.60217229E+03  d E =-.213528E-13

S16, as DFT relaxed it:
P1; a 8.958, b 9.102, c 10.211, α 72.1, β 73.7, γ 81.7
La 0.198 0.430 0.186
La 0.578 0.815 0.006
La 0.181 0.414 0.705
La 0.570 0.807 0.493
Cr 0.580 0.161 0.144
Cr 0.187 0.080 0.049
Cr 0.832 0.410 0.058
Cr 0.918 0.813 0.665
Cr 0.320 0.680 0.877
Cr 0.580 0.152 0.641
Cr 0.166 0.079 0.549
Cr 0.777 0.422 0.624
Cr 0.928 0.821 0.167
Cr 0.328 0.669 0.381
O 0.700 0.546 0.022
O 0.043 0.672 0.703
O 0.252 0.513 0.893
O 0.948 0.382 0.915
O 0.639 0.067 0.026
O 0.314 0.957 0.559
O 0.809 0.848 0.808
O 0.189 0.814 0.855
O 0.929 0.450 0.153
O 0.199 0.211 0.398
O 0.509 0.044 0.295
O 0.826 0.776 0.080
O 0.482 0.727 0.754
O 0.739 0.241 0.159
O 0.451 0.299 0.101
O 0.135 0.185 0.158
O 0.006 0.983 0.559
O 0.357 0.656 0.036
O 0.703 0.548 0.502
O 0.045 0.676 0.216
O 0.286 0.508 0.360
O 0.688 0.439 0.775
O 0.617 0.053 0.528
O 0.329 0.959 0.086
O 0.812 0.868 0.302
O 0.191 0.796 0.363
O 0.964 0.439 0.593
O 0.243 0.191 0.890
O 0.528 0.037 0.799
O 0.811 0.768 0.583
O 0.497 0.738 0.274
O 0.751 0.235 0.620
O 0.443 0.286 0.612
O 0.130 0.160 0.675
O 0.028 0.985 0.058
O 0.350 0.630 0.546
La has 8 or 9 O at 2.43–2.77 Å; Cr has 4 O at 1.57–1.77 Å.

The relaxation of S16 on the coarser k-mesh, printed by the script:
step   energy/eV  volume/Å³  force/(eV/Å)  pressure/GPa  cycles
   1  -602.04683    770.537          0.67        -2.052      23
   2  -602.05048    757.796        0.6563         -1.77      21
   3  -602.16145    758.259        0.0527         0.197      25
   4  -602.16683    757.961        0.0471         0.013      54
   5  -602.16604    757.614        0.0369         0.112      33
   6    -602.165    760.144        0.0476        -0.146      35
   7  -602.16632    758.688        0.0269         0.078      40

VASP's OSZICAR for S16, on the final 3×3×3 k-mesh:
       N       E                     dE             d eps       ncg     rms          rms(c)
DAV:   1    -0.603750354748E+03   -0.60375E+03   -0.11148E+01 14140   0.380E+01    0.122E+01
DAV:   2    -0.606824386735E+03   -0.30740E+01   -0.93137E+00 11690   0.727E+01    0.181E+01
DAV:   3    -0.602085824648E+03    0.47386E+01   -0.26732E+00 11330   0.450E+01    0.249E+00
DAV:   4    -0.602163218801E+03   -0.77394E-01   -0.11380E+00 13560   0.131E+01    0.168E+00
DAV:   5    -0.602170260777E+03   -0.70420E-02   -0.32108E-01 14170   0.659E+00    0.118E+00
DAV:   6    -0.602159532848E+03    0.10728E-01   -0.10740E-01 13760   0.466E+00    0.558E-01
DAV:   7    -0.602161766513E+03   -0.22337E-02   -0.68698E-02 14270   0.232E+00    0.336E-01
DAV:   8    -0.602163373579E+03   -0.16071E-02   -0.22731E-02 13640   0.203E+00    0.313E-01
DAV:   9    -0.602163568347E+03   -0.19477E-03   -0.10911E-02 14230   0.120E+00    0.166E-01
DAV:  10    -0.602163962644E+03   -0.39430E-03   -0.52561E-03 14280   0.685E-01    0.938E-02
DAV:  11    -0.602164083350E+03   -0.12071E-03   -0.23656E-03 14000   0.500E-01    0.807E-02
DAV:  12    -0.602164203876E+03   -0.12053E-03   -0.15270E-03 12560   0.395E-01    0.736E-02
DAV:  13    -0.602164250569E+03   -0.46693E-04   -0.68038E-04 10990   0.276E-01    0.330E-02
DAV:  14    -0.602164268539E+03   -0.17970E-04   -0.30440E-04 10920   0.181E-01    0.143E-02
DAV:  15    -0.602164280502E+03   -0.11963E-04   -0.14990E-04  9210   0.126E-01
   1 F= -.60216428E+03 E0= -.60216428E+03  d E =-.381108E-14

S18, as DFT relaxed it:
P1; a 9.001, b 9.023, c 10.275, α 72.8, β 71.8, γ 88.6
La 0.208 0.584 0.686
La 0.572 0.199 0.718
La 0.191 0.573 0.222
La 0.586 0.179 0.193
Cr 0.552 0.793 0.515
Cr 0.181 0.919 0.881
Cr 0.833 0.588 0.565
Cr 0.931 0.184 0.847
Cr 0.325 0.326 0.962
Cr 0.605 0.826 0.032
Cr 0.177 0.928 0.381
Cr 0.859 0.571 0.049
Cr 0.911 0.174 0.360
Cr 0.321 0.324 0.457
O 0.698 0.456 0.678
O 0.037 0.322 0.282
O 0.952 0.621 0.142
O 0.952 0.627 0.642
O 0.480 0.679 0.453
O 0.320 0.047 0.266
O 0.836 0.146 0.749
O 0.178 0.206 0.046
O 0.230 0.485 0.472
O 0.223 0.847 0.523
O 0.549 0.976 0.429
O 0.771 0.203 0.491
O 0.488 0.241 0.980
O 0.749 0.759 0.500
O 0.449 0.751 0.682
O 0.144 0.794 0.810
O 0.003 0.015 0.434
O 0.355 0.372 0.784
O 0.722 0.437 0.153
O 0.065 0.321 0.753
O 0.378 0.347 0.279
O 0.927 0.528 0.433
O 0.638 0.933 0.123
O 0.326 0.042 0.772
O 0.840 0.136 0.247
O 0.204 0.174 0.538
O 0.980 0.511 0.927
O 0.221 0.831 0.025
O 0.562 0.933 0.895
O 0.809 0.239 0.972
O 0.473 0.306 0.514
O 0.772 0.733 0.968
O 0.465 0.696 0.134
O 0.142 0.797 0.315
O 0.011 0.017 0.926
O 0.297 0.486 0.009
La has 8 or 9 O at 2.44–2.77 Å; Cr has 4 O at 1.58–1.76 Å.

The relaxation of S18 on the coarser k-mesh, printed by the script:
step   energy/eV  volume/Å³  force/(eV/Å)  pressure/GPa  cycles
   1  -602.05509    769.183        0.5686        -2.128      19
   2  -602.05424    753.882        0.5713         -1.65      22
   3  -602.17224     756.37         0.058         0.278      22
   4   -602.1773    757.997        0.0531        -0.062      19
   5  -602.17904    756.317        0.0291        -0.191      32
   6  -602.14615    746.292        0.5068        -0.165      19
   7   -602.1777    753.845        0.0515         0.023      19
   8  -602.17855    754.244        0.0487        -0.109      31
   9  -602.17875    754.252         0.042         0.013      25
  10  -602.17824    755.264        0.0495         0.005      25
  11  -602.17899    754.825        0.0367         0.193      28
  12  -602.17735    755.854        0.1184         0.115      28
  13  -602.17844    755.478        0.0395             0      41

VASP's OSZICAR for S18, on the final 3×3×3 k-mesh:
       N       E                     dE             d eps       ncg     rms          rms(c)
DAV:   1    -0.684724205309E+03   -0.68472E+03   -0.20895E+02 11485   0.254E+02    0.598E+01
DAV:   2    -0.648464578966E+03    0.36260E+02   -0.21841E+02 13420   0.310E+02    0.696E+01
DAV:   3    -0.604360029983E+03    0.44105E+02   -0.10483E+02  9410   0.250E+02    0.203E+01
DAV:   4    -0.602622851792E+03    0.17372E+01   -0.41503E+01 14050   0.752E+01    0.100E+01
DAV:   5    -0.602168571233E+03    0.45428E+00   -0.10119E+01 14140   0.308E+01    0.526E+00
DAV:   6    -0.602233330565E+03   -0.64759E-01   -0.32214E+00 13980   0.193E+01    0.473E+00
DAV:   7    -0.602128314843E+03    0.10502E+00   -0.17421E+00 13390   0.135E+01    0.190E+00
DAV:   8    -0.602156431591E+03   -0.28117E-01   -0.65231E-01 13860   0.971E+00    0.139E+00
DAV:   9    -0.602174407418E+03   -0.17976E-01   -0.26985E-01 14280   0.533E+00    0.157E+00
DAV:  10    -0.602177280908E+03   -0.28735E-02   -0.99477E-02 14280   0.292E+00    0.137E+00
DAV:  11    -0.602181087595E+03   -0.38067E-02   -0.41549E-02 14280   0.156E+00    0.160E+00
DAV:  12    -0.602180902345E+03    0.18525E-03   -0.28343E-02 14240   0.143E+00    0.156E+00
DAV:  13    -0.602182383503E+03   -0.14812E-02   -0.19754E-02 13080   0.175E+00    0.154E+00
DAV:  14    -0.602183146274E+03   -0.76277E-03   -0.15557E-02 14280   0.130E+00    0.132E+00
DAV:  15    -0.602182630316E+03    0.51596E-03   -0.54667E-03 14280   0.659E-01    0.984E-01
DAV:  16    -0.602180966137E+03    0.16642E-02   -0.28651E-03 14220   0.550E-01    0.627E-01
DAV:  17    -0.602179703582E+03    0.12626E-02   -0.26007E-03 14280   0.440E-01    0.356E-01
DAV:  18    -0.602179524955E+03    0.17863E-03   -0.18727E-03 13340   0.339E-01    0.268E-01
DAV:  19    -0.602179598774E+03   -0.73819E-04   -0.47215E-04 12570   0.202E-01    0.261E-01
DAV:  20    -0.602179705316E+03   -0.10654E-03   -0.10068E-04  9260   0.145E-01    0.271E-01
DAV:  21    -0.602179360930E+03    0.34439E-03   -0.72632E-04 12600   0.202E-01    0.111E-01
DAV:  22    -0.602179285149E+03    0.75781E-04   -0.10342E-03 12660   0.253E-01    0.906E-02
DAV:  23    -0.602179334754E+03   -0.49605E-04   -0.48830E-04 12490   0.220E-01    0.908E-02
DAV:  24    -0.602179340194E+03   -0.54401E-05   -0.85797E-05  8060   0.984E-02
   1 F= -.60217934E+03 E0= -.60217934E+03  d E =-.193376E-15

S19, as DFT relaxed it:
P1; a 8.883, b 9.118, c 10.529, α 71.4, β 72.0, γ 88.1
La 0.317 0.690 0.019
La 0.708 0.313 0.991
La 0.325 0.716 0.470
La 0.688 0.321 0.535
Cr 0.018 0.298 0.197
Cr 0.983 0.700 0.839
Cr 0.297 0.062 0.121
Cr 0.728 0.956 0.845
Cr 0.555 0.555 0.718
Cr 0.073 0.305 0.676
Cr 0.958 0.725 0.352
Cr 0.305 0.030 0.650
Cr 0.665 0.929 0.316
Cr 0.445 0.448 0.267
O 0.437 0.198 0.052
O 0.541 0.893 0.472
O 0.512 0.548 0.576
O 0.308 0.971 0.011
O 0.912 0.357 0.095
O 0.841 0.571 0.404
O 0.746 0.064 0.935
O 0.667 0.704 0.681
O 0.314 0.945 0.266
O 0.083 0.741 0.200
O 0.902 0.245 0.359
O 0.669 0.110 0.222
O 0.653 0.394 0.759
O 0.113 0.140 0.158
O 0.146 0.435 0.166
O 0.054 0.688 0.965
O 0.607 0.814 0.252
O 0.395 0.551 0.848
O 0.458 0.155 0.570
O 0.594 0.817 0.942
O 0.347 0.607 0.276
O 0.250 0.966 0.545
O 0.951 0.297 0.593
O 0.830 0.580 0.892
O 0.854 0.891 0.332
O 0.593 0.434 0.331
O 0.338 0.887 0.773
O 0.120 0.672 0.710
O 0.979 0.339 0.820
O 0.680 0.060 0.709
O 0.508 0.474 0.093
O 0.150 0.126 0.731
O 0.215 0.437 0.580
O 0.049 0.715 0.464
O 0.911 0.884 0.784
O 0.330 0.296 0.347
La has 8 or 9 O at 2.43–2.77 Å; Cr has 4 O at 1.58–1.76 Å.

The relaxation of S19 on the coarser k-mesh, printed by the script:
step   energy/eV  volume/Å³  force/(eV/Å)  pressure/GPa  cycles
   1  -601.95906    774.153        0.5616        -2.184      64
   2  -601.94992     758.77        0.5958        -1.599      25
   3  -602.07154    763.929        0.0574         0.301      21
   4  -602.07501    767.697        0.0418        -0.121      20
   5  -602.07571    766.552          0.01        -0.006      23

VASP's OSZICAR for S19, on the final 3×3×3 k-mesh:
       N       E                     dE             d eps       ncg     rms          rms(c)
DAV:   1    -0.603677607050E+03   -0.60368E+03   -0.97953E+00 12160   0.408E+01    0.117E+01
DAV:   2    -0.606278155066E+03   -0.26005E+01   -0.11992E+01 11600   0.728E+01    0.199E+01
DAV:   3    -0.601827338917E+03    0.44508E+01   -0.40199E+00 10640   0.519E+01    0.238E+00
DAV:   4    -0.602051226143E+03   -0.22389E+00   -0.23502E+00 14280   0.156E+01    0.273E+00
DAV:   5    -0.602095649500E+03   -0.44423E-01   -0.57634E-01 14265   0.581E+00    0.286E+00
DAV:   6    -0.602216215193E+03   -0.12057E+00   -0.47421E-01 14280   0.483E+00    0.485E+00
DAV:   7    -0.602073314832E+03    0.14290E+00   -0.34366E-01 13565   0.655E+00    0.139E+00
DAV:   8    -0.602072302493E+03    0.10123E-02   -0.24583E-01 14160   0.324E+00    0.727E-01
DAV:   9    -0.602076165190E+03   -0.38627E-02   -0.46836E-02 14190   0.220E+00    0.697E-01
DAV:  10    -0.602076193909E+03   -0.28719E-04   -0.93402E-03 14280   0.985E-01    0.590E-01
DAV:  11    -0.602076682043E+03   -0.48813E-03   -0.48505E-03 14200   0.647E-01    0.606E-01
DAV:  12    -0.602076773732E+03   -0.91689E-04   -0.22206E-03 13400   0.452E-01    0.497E-01
DAV:  13    -0.602076813419E+03   -0.39687E-04   -0.59293E-03 12720   0.830E-01    0.854E-01
DAV:  14    -0.602077009975E+03   -0.19656E-03   -0.41120E-03 14070   0.483E-01    0.659E-01
DAV:  15    -0.602076912326E+03    0.97649E-04   -0.10166E-03 12870   0.308E-01    0.497E-01
DAV:  16    -0.602077395961E+03   -0.48364E-03   -0.74874E-04 11430   0.221E-01    0.737E-01
DAV:  17    -0.602076842870E+03    0.55309E-03   -0.59650E-04 11240   0.310E-01    0.344E-01
DAV:  18    -0.602076548435E+03    0.29444E-03   -0.12996E-03 12170   0.269E-01    0.607E-02
DAV:  19    -0.602076586620E+03   -0.38185E-04   -0.77099E-04 12600   0.239E-01    0.561E-02
DAV:  20    -0.602076599661E+03   -0.13041E-04   -0.16725E-04 10010   0.122E-01    0.527E-02
DAV:  21    -0.602076602858E+03   -0.31971E-05   -0.34980E-05  7030   0.891E-02
   1 F= -.60207660E+03 E0= -.60207660E+03  d E =-.317975E-50

S20, as DFT relaxed it:
P1; a 9.009, b 9.113, c 10.592, α 69.9, β 67.0, γ 84.4
La 0.723 0.129 0.119
La 0.143 0.738 0.618
La 0.740 0.123 0.697
La 0.097 0.744 0.189
Cr 0.503 0.715 0.250
Cr 0.377 0.161 0.944
Cr 0.682 0.496 0.426
Cr 0.158 0.376 0.509
Cr 0.999 0.974 0.856
Cr 0.438 0.759 0.801
Cr 0.404 0.143 0.395
Cr 0.720 0.504 0.804
Cr 0.103 0.416 0.014
Cr 0.973 0.996 0.362
O 0.835 0.616 0.371
O 0.963 0.289 0.058
O 0.874 0.121 0.876
O 0.608 0.544 0.284
O 0.413 0.720 0.145
O 0.264 0.007 0.476
O 0.129 0.457 0.629
O 0.903 0.976 0.244
O 0.542 0.525 0.560
O 0.575 0.076 0.398
O 0.372 0.715 0.405
O 0.117 0.551 0.863
O 0.085 0.837 0.390
O 0.730 0.314 0.469
O 0.626 0.866 0.181
O 0.545 0.123 0.972
O 0.289 0.326 0.986
O 0.965 0.844 0.017
O 0.858 0.642 0.718
O 0.021 0.244 0.562
O 0.831 0.993 0.517
O 0.533 0.582 0.824
O 0.385 0.793 0.665
O 0.250 0.014 0.037
O 0.060 0.494 0.138
O 0.182 0.033 0.778
O 0.748 0.389 0.712
O 0.434 0.194 0.773
O 0.280 0.736 0.947
O 0.163 0.506 0.360
O 0.951 0.904 0.750
O 0.718 0.407 0.964
O 0.557 0.894 0.779
O 0.439 0.213 0.223
O 0.346 0.289 0.475
O 0.080 0.152 0.292
La has 8 or 9 O at 2.42–2.75 Å; Cr has 4 O at 1.57–1.79 Å.

The relaxation of S20 on the coarser k-mesh, printed by the script:
step   energy/eV  volume/Å³  force/(eV/Å)  pressure/GPa  cycles
   1  -601.91048    758.217        0.6753        -2.164      17
   2  -601.90402     743.15        0.7234        -1.455      26
   3  -602.03402     749.62        0.0713         0.131      21
   4  -602.03621    749.931        0.0644         0.119      48
   5  -602.03622    750.824        0.0213        -0.052      25

VASP's OSZICAR for S20, on the final 3×3×3 k-mesh:
       N       E                     dE             d eps       ncg     rms          rms(c)
DAV:   1    -0.609123253295E+03   -0.60912E+03   -0.20413E+01 12990   0.690E+01    0.217E+01
DAV:   2    -0.616321974194E+03   -0.71987E+01   -0.38527E+01 10650   0.126E+02    0.368E+01
DAV:   3    -0.601519406412E+03    0.14803E+02   -0.16000E+01 10395   0.101E+02    0.397E+00
DAV:   4    -0.601974292645E+03   -0.45489E+00   -0.52968E+00 13620   0.226E+01    0.324E+00
DAV:   5    -0.602015599492E+03   -0.41307E-01   -0.95089E-01 14280   0.971E+00    0.164E+00
DAV:   6    -0.602028984347E+03   -0.13385E-01   -0.27807E-01 14280   0.486E+00    0.951E-01
DAV:   7    -0.602030985296E+03   -0.20009E-02   -0.11666E-01 13890   0.356E+00    0.614E-01
DAV:   8    -0.602033260127E+03   -0.22748E-02   -0.46948E-02 14280   0.214E+00    0.472E-01
DAV:   9    -0.602034661673E+03   -0.14015E-02   -0.16935E-02 14280   0.915E-01    0.432E-01
DAV:  10    -0.602034900493E+03   -0.23882E-03   -0.64679E-03 14280   0.596E-01    0.369E-01
DAV:  11    -0.602034380804E+03    0.51969E-03   -0.51084E-03 14145   0.684E-01    0.136E-01
DAV:  12    -0.602034746676E+03   -0.36587E-03   -0.34494E-03 13605   0.550E-01    0.175E-01
DAV:  13    -0.602034660099E+03    0.86576E-04   -0.95213E-04 13650   0.305E-01    0.122E-01
DAV:  14    -0.602034619904E+03    0.40196E-04   -0.27627E-04 10500   0.127E-01    0.101E-01
DAV:  15    -0.602034541678E+03    0.78225E-04   -0.16945E-04  9510   0.136E-01    0.652E-02
DAV:  16    -0.602034529371E+03    0.12307E-04   -0.13662E-04  8985   0.136E-01
   1 F= -.60203453E+03 E0= -.60203453E+03  d E =-.182869E-14

S23, as DFT relaxed it:
P1; a 8.891, b 8.948, c 10.514, α 69.9, β 72.2, γ 87.6
La 0.935 0.249 0.899
La 0.284 0.818 0.388
La 0.826 0.292 0.353
La 0.249 0.903 0.828
Cr 0.276 0.460 0.797
Cr 0.835 0.634 0.983
Cr 0.513 0.294 0.620
Cr 0.629 0.846 0.549
Cr 0.984 0.985 0.176
Cr 0.249 0.535 0.188
Cr 0.872 0.561 0.563
Cr 0.507 0.251 0.183
Cr 0.591 0.898 0.001
Cr 0.026 0.026 0.618
O 0.366 0.170 0.655
O 0.739 0.021 0.961
O 0.899 0.159 0.165
O 0.465 0.389 0.748
O 0.292 0.644 0.785
O 0.027 0.668 0.538
O 0.515 0.823 0.461
O 0.874 0.908 0.680
O 0.549 0.422 0.462
O 0.854 0.392 0.691
O 0.173 0.351 0.955
O 0.503 0.832 0.171
O 0.188 0.924 0.586
O 0.672 0.202 0.617
O 0.181 0.443 0.695
O 0.889 0.531 0.880
O 0.667 0.733 0.955
O 0.089 0.018 0.006
O 0.382 0.103 0.225
O 0.761 0.989 0.449
O 0.043 0.091 0.746
O 0.416 0.431 0.149
O 0.240 0.577 0.328
O 0.979 0.758 0.950
O 0.468 0.979 0.917
O 0.856 0.843 0.228
O 0.577 0.222 0.313
O 0.789 0.517 0.147
O 0.267 0.698 0.055
O 0.524 0.887 0.684
O 0.097 0.946 0.280
O 0.648 0.268 0.039
O 0.095 0.429 0.213
O 0.879 0.527 0.421
O 0.707 0.664 0.611
O 0.018 0.172 0.476
La has 7 or 9 O at 2.34–2.77 Å; Cr has 4 O at 1.58–1.77 Å.

The relaxation of S23 on the coarser k-mesh, printed by the script:
step   energy/eV  volume/Å³  force/(eV/Å)  pressure/GPa  cycles
   1  -602.02084    755.487        0.6021        -2.185      19
   2   -602.0118    740.471        0.6344        -1.646      22
   3  -602.13187    745.185        0.0587         0.021      34
   4  -602.12977    743.178        0.0622         0.364      25
   5  -602.13379    744.743        0.0825         0.084      27
   6  -602.13563    746.277        0.0539        -0.046      29
   7  -602.13617    746.109        0.0247         0.085      27

VASP's OSZICAR for S23, on the final 3×3×3 k-mesh:
       N       E                     dE             d eps       ncg     rms          rms(c)
DAV:   1    -0.605690102866E+03   -0.60569E+03   -0.15197E+01 13080   0.492E+01    0.160E+01
DAV:   2    -0.610692764435E+03   -0.50027E+01   -0.16638E+01 11110   0.907E+01    0.281E+01
DAV:   3    -0.601880454614E+03    0.88123E+01   -0.61768E+00  9130   0.750E+01    0.214E+00
DAV:   4    -0.602103027979E+03   -0.22257E+00   -0.23484E+00 13350   0.212E+01    0.139E+00
DAV:   5    -0.602119061093E+03   -0.16033E-01   -0.42498E-01 13660   0.821E+00    0.949E-01
DAV:   6    -0.602127579668E+03   -0.85186E-02   -0.17413E-01 14240   0.393E+00    0.597E-01
DAV:   7    -0.602132378076E+03   -0.47984E-02   -0.52230E-02 14280   0.217E+00    0.502E-01
DAV:   8    -0.602133423560E+03   -0.10455E-02   -0.19993E-02 14000   0.175E+00    0.342E-01
DAV:   9    -0.602133824978E+03   -0.40142E-03   -0.12001E-02 14280   0.107E+00    0.111E-01
DAV:  10    -0.602134275051E+03   -0.45007E-03   -0.53501E-03 14280   0.675E-01    0.875E-02
DAV:  11    -0.602134501516E+03   -0.22647E-03   -0.25652E-03 14260   0.504E-01    0.747E-02
DAV:  12    -0.602134599182E+03   -0.97666E-04   -0.11529E-03 11630   0.321E-01    0.456E-02
DAV:  13    -0.602134636302E+03   -0.37120E-04   -0.54550E-04 10920   0.225E-01    0.191E-02
DAV:  14    -0.602134661919E+03   -0.25616E-04   -0.28617E-04 10500   0.162E-01    0.151E-02
DAV:  15    -0.602134673770E+03   -0.11851E-04   -0.14330E-04  9680   0.126E-01
   1 F= -.60213467E+03 E0= -.60213467E+03  d E =-.205985E-12

S59, as DFT relaxed it:
P1; a 4.960, b 12.305, c 12.547, α 63.8, β 85.0, γ 85.9
La 0.602 0.108 0.672
La 0.101 0.893 0.323
La 0.101 0.605 0.675
La 0.577 0.400 0.318
Cr 0.971 0.786 0.869
Cr 0.166 0.155 0.420
Cr 0.751 0.202 0.142
Cr 0.647 0.549 0.962
Cr 0.530 0.850 0.580
Cr 0.455 0.278 0.877
Cr 0.679 0.649 0.432
Cr 0.039 0.679 0.149
Cr 0.182 0.037 0.978
Cr 0.025 0.346 0.582
O 0.573 0.258 0.221
O 0.046 0.249 0.116
O 0.472 0.936 0.649
O 0.031 0.288 0.335
O 0.147 0.737 0.787
O 0.245 0.820 0.538
O 0.678 0.711 0.911
O 0.340 0.524 0.962
O 0.729 0.915 0.463
O 0.664 0.718 0.669
O 0.372 0.003 0.884
O 0.141 0.754 0.993
O 0.909 0.928 0.797
O 0.974 0.087 0.539
O 0.455 0.185 0.461
O 0.214 0.068 0.352
O 0.306 0.989 0.107
O 0.762 0.054 0.210
O 0.103 0.763 0.212
O 0.722 0.669 0.151
O 0.739 0.317 0.540
O 0.553 0.781 0.339
O 0.643 0.226 0.800
O 0.227 0.413 0.467
O 0.164 0.201 0.915
O 0.886 0.993 0.992
O 0.969 0.430 0.653
O 0.155 0.212 0.671
O 0.834 0.508 0.873
O 0.605 0.254 0.001
O 0.384 0.419 0.801
O 0.487 0.587 0.553
O 0.974 0.680 0.466
O 0.723 0.554 0.373
O 0.746 0.483 0.096
O 0.189 0.546 0.209
La has 8 O at 2.39–2.70 Å; Cr has 4 O at 1.57–1.82 Å.

The relaxation of S59 on the coarser k-mesh, printed by the script:
step   energy/eV  volume/Å³  force/(eV/Å)  pressure/GPa  cycles
   1   -601.8209    693.322        0.6838        -2.373      16
   2  -601.82519    682.813        0.6738         -1.75      24
   3  -601.96128    683.926        0.0802        -0.013      33
   4  -601.96276    682.212        0.0423         0.266      38
   5  -601.96423    683.951        0.0365         0.009      27

VASP's OSZICAR for S59, on the final 5×2×2 k-mesh:
       N       E                     dE             d eps       ncg     rms          rms(c)
DAV:   1    -0.602543411756E+03   -0.60254E+03   -0.22926E+01 11316   0.583E+01    0.698E+00
DAV:   2    -0.603025782085E+03   -0.48237E+00   -0.13653E+01 12132   0.420E+01    0.816E+00
DAV:   3    -0.602539878036E+03    0.48590E+00   -0.31531E+00 12096   0.242E+01    0.717E+00
DAV:   4    -0.602597545780E+03   -0.57668E-01   -0.11461E+00 12240   0.964E+00    0.768E+00
DAV:   5    -0.602705949259E+03   -0.10840E+00   -0.56644E-01 12213   0.537E+00    0.924E+00
DAV:   6    -0.602375275100E+03    0.33067E+00   -0.48235E-01 12204   0.964E+00    0.677E+00
DAV:   7    -0.602321902278E+03    0.53373E-01   -0.29816E+00 11304   0.141E+01    0.757E+00
DAV:   8    -0.602727297658E+03   -0.40540E+00   -0.26718E+00 12222   0.120E+01    0.108E+01
DAV:   9    -0.602211262782E+03    0.51603E+00   -0.79537E-01 11625   0.874E+00    0.732E+00
DAV:  10    -0.601926495035E+03    0.28477E+00   -0.10891E+00 12222   0.830E+00    0.255E+00
DAV:  11    -0.601962648138E+03   -0.36153E-01   -0.37564E-01 12165   0.614E+00    0.230E+00
DAV:  12    -0.601972715679E+03   -0.10068E-01   -0.85621E-02 12222   0.244E+00    0.190E+00
DAV:  13    -0.601988327179E+03   -0.15611E-01   -0.27753E-02 12240   0.209E+00    0.221E+00
DAV:  14    -0.601964636174E+03    0.23691E-01   -0.58855E-02 12132   0.254E+00    0.495E-01
DAV:  15    -0.601969755393E+03   -0.51192E-02   -0.71005E-02 12240   0.169E+00    0.547E-01
DAV:  16    -0.601968082096E+03    0.16733E-02   -0.14526E-02 12060   0.115E+00    0.178E-01
DAV:  17    -0.601967875030E+03    0.20707E-03   -0.36558E-03 12240   0.632E-01    0.110E-01
DAV:  18    -0.601968760440E+03   -0.88541E-03   -0.32788E-03 12015   0.530E-01    0.390E-01
DAV:  19    -0.601968696112E+03    0.64328E-04   -0.13609E-03 11115   0.359E-01    0.352E-01
DAV:  20    -0.601968377465E+03    0.31865E-03   -0.46303E-04  9783   0.175E-01    0.284E-01
DAV:  21    -0.601968020529E+03    0.35694E-03   -0.67640E-04 10935   0.229E-01    0.115E-01
DAV:  22    -0.601967999818E+03    0.20710E-04   -0.15372E-03 11250   0.267E-01    0.746E-02
DAV:  23    -0.601968011203E+03   -0.11385E-04   -0.54581E-04 10476   0.241E-01    0.322E-02
DAV:  24    -0.601968012264E+03   -0.10612E-05   -0.21140E-05  5112   0.796E-02
   1 F= -.60196801E+03 E0= -.60196801E+03  d E =-.129293E-47

S148, as DFT relaxed it:
P1; a 4.841, b 12.450, c 12.561, α 63.8, β 84.8, γ 85.8
La 0.625 0.104 0.673
La 0.119 0.893 0.322
La 0.100 0.601 0.669
La 0.598 0.398 0.316
Cr 0.996 0.780 0.870
Cr 0.189 0.153 0.416
Cr 0.767 0.202 0.140
Cr 0.671 0.545 0.967
Cr 0.551 0.855 0.581
Cr 0.460 0.279 0.877
Cr 0.535 0.648 0.436
Cr 0.063 0.682 0.150
Cr 0.195 0.037 0.979
Cr 0.030 0.339 0.582
O 0.585 0.261 0.216
O 0.068 0.250 0.113
O 0.466 0.943 0.645
O 0.049 0.284 0.330
O 0.182 0.726 0.793
O 0.271 0.812 0.542
O 0.697 0.705 0.915
O 0.358 0.516 0.977
O 0.753 0.920 0.464
O 0.716 0.735 0.675
O 0.392 0.004 0.885
O 0.164 0.752 0.994
O 0.930 0.919 0.795
O 0.988 0.086 0.534
O 0.480 0.184 0.457
O 0.241 0.065 0.350
O 0.323 0.992 0.107
O 0.781 0.056 0.211
O 0.146 0.767 0.207
O 0.737 0.675 0.157
O 0.724 0.318 0.545
O 0.637 0.785 0.351
O 0.650 0.231 0.795
O 0.218 0.403 0.460
O 0.165 0.199 0.914
O 0.896 0.989 0.994
O 0.014 0.421 0.654
O 0.153 0.202 0.666
O 0.849 0.508 0.872
O 0.619 0.249 0.001
O 0.386 0.418 0.806
O 0.191 0.657 0.447
O 0.620 0.599 0.574
O 0.661 0.556 0.384
O 0.790 0.482 0.098
O 0.205 0.548 0.214
La has 8 or 9 O at 2.37–2.73 Å; Cr has 4 O at 1.57–1.81 Å.

The relaxation of S148 on the coarser k-mesh, printed by the script:
step   energy/eV  volume/Å³  force/(eV/Å)  pressure/GPa  cycles
   1  -601.64944     681.87        0.6838        -2.423      17
   2  -601.65238     670.73        0.6791        -1.647      19
   3  -601.78376     674.56        0.0499         0.164      19
   4  -601.78606    675.768         0.018        -0.033      29

VASP's OSZICAR for S148, on the final 5×2×2 k-mesh:
       N       E                     dE             d eps       ncg     rms          rms(c)
DAV:   1    -0.647389687440E+03   -0.64739E+03   -0.85812E+01  9615   0.210E+02    0.434E+01
DAV:   2    -0.629670446733E+03    0.17719E+02   -0.11205E+02 11871   0.249E+02    0.553E+01
DAV:   3    -0.602429812439E+03    0.27241E+02   -0.62232E+01  8412   0.195E+02    0.138E+01
DAV:   4    -0.602873826447E+03   -0.44401E+00   -0.34642E+01 11979   0.601E+01    0.101E+01
DAV:   5    -0.602019831392E+03    0.85400E+00   -0.68941E+00 12096   0.279E+01    0.495E+00
DAV:   6    -0.601939910525E+03    0.79921E-01   -0.19173E+00 11463   0.146E+01    0.422E+00
DAV:   7    -0.601826841915E+03    0.11307E+00   -0.13941E+00 10356   0.194E+01    0.348E+00
DAV:   8    -0.601790402123E+03    0.36440E-01   -0.93428E-01 11727   0.127E+01    0.187E+00
DAV:   9    -0.601774211968E+03    0.16190E-01   -0.19662E-01 10926   0.673E+00    0.104E+00
DAV:  10    -0.601784292884E+03   -0.10081E-01   -0.15936E-01 11970   0.332E+00    0.668E-01
DAV:  11    -0.601791239916E+03   -0.69470E-02   -0.64462E-02 12240   0.242E+00    0.737E-01
DAV:  12    -0.601790000824E+03    0.12391E-02   -0.27695E-02 12024   0.168E+00    0.604E-01
DAV:  13    -0.601786922321E+03    0.30785E-02   -0.17826E-02 10890   0.221E+00    0.378E-01
DAV:  14    -0.601787665803E+03   -0.74348E-03   -0.18125E-02 12240   0.119E+00    0.314E-01
DAV:  15    -0.601787218726E+03    0.44708E-03   -0.65069E-03 12240   0.762E-01    0.135E-01
DAV:  16    -0.601787301077E+03   -0.82351E-04   -0.31774E-03 11682   0.442E-01    0.818E-02
DAV:  17    -0.601787414562E+03   -0.11349E-03   -0.17366E-03 10332   0.339E-01    0.335E-02
DAV:  18    -0.601787491781E+03   -0.77219E-04   -0.77686E-04  9342   0.240E-01    0.413E-02
DAV:  19    -0.601787526322E+03   -0.34540E-04   -0.37570E-04  9000   0.165E-01    0.372E-02
DAV:  20    -0.601787545088E+03   -0.18767E-04   -0.19094E-04  8838   0.123E-01    0.288E-02
DAV:  21    -0.601787547421E+03   -0.23331E-05   -0.66762E-05  6678   0.999E-02
   1 F= -.60178755E+03 E0= -.60178755E+03  d E =-.213970E-19

La2Cr4O15, as DFT relaxed it:
P-1; a 7.048, b 9.537, c 9.754, α 102.5, β 92.1, γ 109.4
La 2i 0.661 0.463 0.813
La 2i 0.398 0.977 0.192
Cr 2i 0.734 0.727 0.528
Cr 2i 0.791 0.866 0.091
Cr 2i 0.805 0.222 0.513
Cr 2i 0.756 0.373 0.116
O 2i 0.670 0.874 0.586
O 2i 0.982 0.053 0.824
O 2i 0.698 0.217 0.662
O 2i 0.435 0.399 0.594
O 2i 0.647 0.496 0.090
O 2i 0.685 0.077 0.385
O 2i 0.231 0.344 0.343
O 2i 0.045 0.215 0.550
O 2i 0.217 0.707 0.047
O 2i 0.699 0.992 0.044
O 2i 0.379 0.212 0.810
O 2i 0.790 0.737 0.953
O 2i 0.816 0.374 0.473
O 2i 0.024 0.536 0.791
O 2i 0.395 0.750 0.810
La has 9 O at 2.45–2.76 Å; Cr has 4 O at 1.57–1.74 Å.

The relaxation of La2Cr4O15 on the coarser k-mesh, printed by the script:
step   energy/eV  volume/Å³  force/(eV/Å)  pressure/GPa  cycles
   1   -522.1707     606.75        0.7178        -1.979       5
   2   -522.1707     606.75        0.7186        -1.995      18
   3  -522.17456    594.693        0.7061        -1.301      22
   4  -522.26947    598.277         0.046         0.154      19
   5  -522.27185     599.46        0.0128        -0.112      30

VASP's OSZICAR for La2Cr4O15, on the final 4×3×3 k-mesh:
       N       E                     dE             d eps       ncg     rms          rms(c)
DAV:   1    -0.543161362076E+03   -0.54316E+03   -0.65644E+01 14562   0.119E+02    0.349E+01
DAV:   2    -0.550827584305E+03   -0.76662E+01   -0.10341E+02 13482   0.199E+02    0.540E+01
DAV:   3    -0.521215222657E+03    0.29612E+02   -0.48791E+01 11475   0.178E+02    0.794E+00
DAV:   4    -0.522010977636E+03   -0.79575E+00   -0.14603E+01 16083   0.542E+01    0.346E+00
DAV:   5    -0.522264668458E+03   -0.25369E+00   -0.33369E+00 16065   0.188E+01    0.283E+00
DAV:   6    -0.522248720764E+03    0.15948E-01   -0.81182E-01 16236   0.113E+01    0.136E+00
DAV:   7    -0.522257045237E+03   -0.83245E-02   -0.29322E-01 16398   0.469E+00    0.581E-01
DAV:   8    -0.522264851179E+03   -0.78059E-02   -0.14357E-01 16398   0.388E+00    0.418E-01
DAV:   9    -0.522270005000E+03   -0.51538E-02   -0.65804E-02 16416   0.251E+00    0.375E-01
DAV:  10    -0.522272221757E+03   -0.22168E-02   -0.28161E-02 16416   0.158E+00    0.268E-01
DAV:  11    -0.522273482664E+03   -0.12609E-02   -0.14929E-02 16416   0.112E+00    0.253E-01
DAV:  12    -0.522273330341E+03    0.15232E-03   -0.78609E-03 16416   0.963E-01    0.966E-02
DAV:  13    -0.522273813695E+03   -0.48335E-03   -0.55301E-03 16416   0.586E-01    0.723E-02
DAV:  14    -0.522274041908E+03   -0.22821E-03   -0.27216E-03 15228   0.491E-01    0.425E-02
DAV:  15    -0.522274152969E+03   -0.11106E-03   -0.11154E-03 12825   0.292E-01    0.336E-02
DAV:  16    -0.522274209753E+03   -0.56784E-04   -0.60423E-04 12825   0.220E-01    0.180E-02
DAV:  17    -0.522274232951E+03   -0.23198E-04   -0.29493E-04 12609   0.167E-01    0.113E-02
DAV:  18    -0.522274245260E+03   -0.12310E-04   -0.16088E-04 12429   0.115E-01    0.632E-03
DAV:  19    -0.522274251919E+03   -0.66594E-05   -0.72876E-05 11007   0.952E-02
   1 F= -.52227425E+03 E0= -.52227425E+03  d E =-.148299E-31

CrO3, as DFT relaxed it:
Ama2; a 5.681, b 8.273, c 4.669, α 90.0, β 90.0, γ 90.0
Cr 4b 0.250 0.103 0.493
O 4b 0.750 0.382 0.327
O 4b 0.750 0.223 0.862
O 4a 0.500 0.000 0.377
Cr has 4 O at 1.56–1.74 Å.

The relaxation of CrO3 on the coarser k-mesh, printed by the script:
step  energy/eV  volume/Å³  force/(eV/Å)  pressure/GPa  cycles
   1  -80.81726    115.092        0.6281        -2.723      11
   2  -80.82707    112.804         0.618        -2.332      11
   3  -80.84376    109.092        0.0304         0.205      11
   4  -80.84504    109.699        0.0151         0.049      11

VASP's OSZICAR for CrO3, on the final 6×6×4 k-mesh:
       N       E                     dE             d eps       ncg     rms          rms(c)
DAV:   1    -0.822634435254E+02   -0.82263E+02   -0.22171E+00  6232   0.629E+01    0.102E+01
DAV:   2    -0.861130769168E+02   -0.38496E+01   -0.61135E+00  7176   0.124E+02    0.244E+01
DAV:   3    -0.809607348911E+02    0.51523E+01   -0.32060E+00  7080   0.103E+02    0.168E+00
DAV:   4    -0.808685253565E+02    0.92210E-01   -0.67264E-01  6792   0.665E+00    0.148E+00
DAV:   5    -0.808477195670E+02    0.20806E-01   -0.20929E-02  7144   0.474E+00    0.501E-01
DAV:   6    -0.808458758441E+02    0.18437E-02   -0.75992E-03  7088   0.267E+00    0.234E-01
DAV:   7    -0.808458973424E+02   -0.21498E-04   -0.70952E-04  6328   0.432E-01    0.129E-01
DAV:   8    -0.808458462920E+02    0.51050E-04   -0.16262E-04  7168   0.290E-01    0.626E-02
DAV:   9    -0.808458371618E+02    0.91302E-05   -0.16980E-05  5664   0.868E-02    0.415E-02
DAV:  10    -0.808458255917E+02    0.11570E-04   -0.28036E-05  5760   0.147E-01    0.923E-03
DAV:  11    -0.808458251970E+02    0.39469E-06   -0.23628E-06  2856   0.291E-02
   1 F= -.80845825E+02 E0= -.80845825E+02  d E =-.101777E-18
